# The study of a defect in HSE06 for S1: ZrBClO3

Its self-consistent runs, the preliminary ones and those for corrections included. Energies and band edges depend on the cutoff and k-points, and different programs and functionals share no zero. A gap that is reported also takes in k-points off these meshes
| Program | Functional | Cutoff (eV) | Cell | Å³/atom | k-points | Energy (eV) | Band edges on its mesh (eV) | Pressure (GPa) | Largest force (eV/Å) |
| --- | --- | --- | --- | --- | --- | --- | --- | --- | --- |
| Our DFT code | r2scan+rvv10 | 500 | Zr4B4O12Cl4 | 14.894 | 12 | −28589.42952 | 3.8818 8.1575 | 0.048 | 0.1000 |
| Our DFT code | r2scan+rvv10 | 500 | Zr4B4O12Cl4 | 14.870 | 12 | −28589.43051 | 3.9004 8.1820 | 0.001 | 0.0041 |
| Our DFT code | r2scan+rvv10 | 500 | Zr4B4O12Cl4 | 14.870 | 30 | −28589.43048 | 3.9004 8.1887 | 0.001 | 0.0041 |
| Our DFT code | r2scan (the frozen core as stored) | 500 | Zr4B4O12Cl4 | 14.870 | 12 | −28601.87311 | 3.9050 8.2007 | 0.784 | 0.0493 |
| Our DFT code | r2scan (the frozen core as stored) | 500 | Zr4B4O12Cl4 | 14.870 | 30 | −28601.87307 | 3.9050 8.2069 | 0.784 | 0.0493 |
| Our DFT code | r2scan (the frozen core as stored) | 500 | Zr4B4O12Cl4 | 14.870 | 30 | −28601.87307 | 3.9050 8.2069 |  |  |
| Our DFT code | hse06 (the frozen core as stored) | 500 | Zr4B4O12Cl4 | 14.870 | 8 | −28531.77750 | 3.2126 8.5750 |  |  |
| Our DFT code | r2scan (the frozen core as stored) | 500 | Zr4B4O12Cl4 | 14.870 | 16 | −28601.87308 | 3.9050 8.2007 | 0.784 | 0.0493 |
| VASP | r2scan | 420 | Zr4B4O12Cl4 | 14.870 | 16 | −286.31149 |  | −0.588 | 0.0929 |
| VASP | r2scan+rvv10 | 420 | Zr4B4O12Cl4 | 14.870 | 16 | −281.97720 |  | −1.395 | 0.0978 |
| Our DFT code | r2scan | 500 | Zr4B4O12Cl4 | 14.870 | 12 | −28601.85475 | 3.9094 8.2044 | 0.851 | 0.0391 |
| Our DFT code | r2scan | 500 | Zr4B4O12Cl4 | 14.870 | 30 | −28601.85471 | 3.9094 8.2106 | 0.851 | 0.0391 |
| Our DFT code | r2scan | 500 | Zr4B4O12Cl4 | 14.870 | 12 | −28601.85475 | 3.9094 8.2044 |  |  |
| Our DFT code | r2scan | 500 | Zr4B4O12Cl4 | 14.870 | 19 | −28601.85475 | 3.9094 8.2043 |  |  |

Its other runs
| Program | Run | Functional | Cutoff or basis | Atoms | k-mesh | Charge | Energy (eV) | Levels round the gap (eV) |
| --- | --- | --- | --- | --- | --- | --- | --- | --- |
| VASP | supercell | pbesol | 420 eV | 48 | one point |  | −399.40312 | 1.258 1.422 5.373 5.478 |
| VASP | supercell | pbesol | 420 eV | 48 | one point | -1 | −393.29166 | 1.227 1.316 5.178 5.282 |
| VASP | supercell | pbesol | 420 eV | 48 | one point | +1 | −395.74027 | 0.956 1.089 1.151 5.163 |
| VASP | supercell | pbesol | 420 eV | 48 | one point | +1 | −395.74002 | 0.955 1.090 1.152 5.162 |
| VASP | supercell | pbesol | 420 eV | 48 | one point | +1 | −395.73877 | 0.956 1.088 1.152 5.161 |
| VASP | supercell | pbesol | 420 eV | 48 | one point |  | −394.58308 | 1.093 1.168 5.161 5.282; 1.060 1.196 1.272 5.160 |
| VASP | supercell | pbesol | 420 eV | 48 | one point |  | −394.58476 | 1.092 1.170 5.161 5.287; 1.062 1.194 1.274 5.161 |
| VASP | supercell | r2scan+rvv10 | 420 eV | 48 | one point |  | −563.95045 | 0.976 1.135 5.570 5.679 |
| VASP | supercell | r2scan+rvv10 | 420 eV | 48 | one point | -1 | −548.85057 | 0.958 1.053 5.373 5.498 |
| VASP | supercell | r2scan+rvv10 | 420 eV | 48 | one point |  | −549.88469 | 0.774 0.890 5.360 5.491; 0.805 0.946 1.026 5.359 |
| VASP | supercell distorted for a carrier | pbesol | 420 eV | 48 | one point | -1 | −392.45957 | 2.036 2.762 5.101 5.189 |
| VASP | supercell distorted for a carrier | pbesol | 420 eV | 48 | one point | -1 | −392.89528 | 1.399 1.925 5.130 5.233 |
| VASP | supercell distorted for a carrier | pbesol | 420 eV | 48 | one point | -1 | −392.20959 | 1.784 2.684 5.096 5.170 |
| VASP | supercell distorted for a carrier | pbesol | 420 eV | 48 | one point | -1 | −392.19957 | 1.778 2.696 5.103 5.170 |
| VASP | supercell distorted for a carrier | r2scan+rvv10 | 420 eV | 48 | one point | -1 | −547.95434 | 1.909 2.628 5.287 5.385 |
| VASP | supercell | pbesol | 420 eV | 48 | one point | -1 | −393.28949 | 1.234 1.320 5.190 5.291 |
| VASP | supercell | hse06 | 420 eV | 48 | one point | -1 | −456.91167 | 0.243 0.317 5.772 5.900 |
| VASP | supercell | hse06 | 420 eV | 48 | one point |  | −462.92068 | 0.303 0.442 5.971 6.082 |
| VASP | supercell | hse06 | 420 eV | 48 | one point |  | −457.79087 | 0.190 0.356 5.770 5.933; 0.202 0.361 1.801 5.771 |
